# Charges and bonding: Na5Zn3CuSi3Se3Cl18, polymorph S5

Calculated with VASP (r²SCAN+rVV10, r²SCAN and HSE06).

The nominal charges in Na5Zn3CuSi3Se3Cl18 are Na +1, Zn +2, Cu +1, Si +4, Se -2 and Cl -1.

Charges and bonding of Na5Zn3CuSi3Se3Cl18 in polymorph S5
Structure: S5 (P1), 33 atoms
Method: Bader basins of the density in r²SCAN with rVV10, by critic2

Bader charges (e) and basin volumes (Å³), as each element's mean (± is the change with lighter settings and to HSE06, and at least 0.01)
Na: +0.89 ± 0.01, nominal charge +1, volume 10.2, sites from +0.88 to +0.90
Zn: +1.05 ± 0.01, nominal charge +2, volume 12.9, sites from +1.03 to +1.07
Si: +2.69 ± 0.03, nominal charge +4, volume 5.8, sites from +2.68 to +2.70
Cu: +0.53 ± 0.01, nominal charge +1, volume 18.2
Se: -1.01 ± 0.01, nominal charge -2, volume 38.0, sites from -1.12 to -0.87
Cl: -0.73 ± 0.01, nominal charge -1, volume 34.9, sites from -0.78 to -0.65
Nominal charges are assumed with the formula, for every polymorph alike, and need not be this structure's oxidation states

Hirshfeld charges (e), as each element's mean
Na +0.19, Zn +0.31, Si +0.27, Cu +0.14, Se -0.18, Cl -0.13

Least density on the line between neighbours (e/Å³), as a mean, with their mean distance and the ELF there
Si–Se: 0.73 at 2.21 Å, ELF 0.91
Si–Cl: 0.72 at 2.05 Å, ELF 0.84
Cu–Se: 0.54 at 2.31 Å, ELF 0.37
Zn–Cl: 0.49 at 2.28 Å, ELF 0.24
Cu–Cl: 0.48 at 2.27 Å, ELF 0.21
Zn–Se: 0.45 at 2.43 Å, ELF 0.36
Na–Cl: 0.07 at 2.86 Å, ELF 0.02
Na–Se: 0.05 at 3.16 Å, ELF 0.02
Only the outer shell of Si counts in this ELF, which raises it beside that element even where a bond is ionic. A high value there doesn't show covalent bonding.

Range of the smooth density's electrostatic energy at the nuclei, among each element's sites (eV; not core levels: no exchange, correlation or one-centre terms)
Na 0.69, Zn 0.25, Si 0.01, Cu 0.00, Se 0.34, Cl 1.71

Wall time and hardware
Rough PBE steps, only to start the orbitals (for the charges), in VASP at 600 eV, 33 atoms of S5 (P1), 8 k-points, 152 bands: 137 s on 16 CPU cores (AMD EPYC)
r²SCAN+rVV10, self-consistent (for the charges), in VASP at 600 eV, 33 atoms of S5 (P1), 8 k-points, 152 bands: 349 s on 16 CPU cores (AMD EPYC)
r²SCAN+rVV10, ELF of converged orbitals (for the charges), in VASP at 600 eV, 33 atoms of S5 (P1), 8 k-points, 152 bands: 13 s on 16 CPU cores (AMD EPYC)
Rough PBE steps, only to start the orbitals (for the charges' error bars), in VASP at 500 eV, 33 atoms of S5 (P1), 2 k-points, 150 bands: 41 s on 16 CPU cores (AMD EPYC)
r²SCAN, self-consistent (for the charges' error bars), in VASP at 500 eV, 33 atoms of S5 (P1), 2 k-points, 150 bands: 78 s on 16 CPU cores (AMD EPYC)
HSE06, self-consistent from converged r²SCAN orbitals (for the charges' error bars), in VASP at 500 eV, 33 atoms of S5 (P1), 2 k-points, 144 bands: 292 s on 16 CPU cores (AMD EPYC)
Bader basins in critic2, 33 atoms of S5 (P1), grid 120×200×200: 17.8 s with 16 CPU threads (AMD EPYC)
Hirshfeld charges in critic2, 33 atoms of S5 (P1), grid 120×200×200: 30.8 s with 16 CPU threads (AMD EPYC)
